# Phonons of GeO2 in DFT: PoGeO3

Calculated with VASP (r²SCAN+rVV10) and phonopy.

## The displacements

| Run | Atom | Displacement (Å) | Energy above the undisplaced cell (meV) | Restoring force over displacement (eV/Å²) | Electronic steps |
| --- | --- | --- | --- | --- | --- |
| 1 | O 1 | 0.0167 0.0000 0.0109 | 4.75 | 19.514 | 14 |
| 2 | Ge 65 | 0.0167 0.0000 0.0109 | 6.33 | 27.185 | 16 |
| 3 | O 1 | −0.0167 0.0000 −0.0109 | 4.54 | 18.942 | 14 |
| 4 | Ge 65 | −0.0167 0.0000 −0.0109 | 6.35 | 27.184 | 18 |

## The run that the report quotes

```
DAV:  12    -0.980812350994E+03    0.62121E-04   -0.13686E-04 11840   0.277E-01    0.134E-01
DAV:  13    -0.980812354435E+03   -0.34410E-05   -0.68270E-05  8056   0.348E-02    0.125E-01
DAV:  14    -0.980812357469E+03   -0.30341E-05   -0.16223E-06  4904   0.164E-02    0.122E-01
DAV:  15    -0.980812349486E+03    0.79833E-05   -0.74654E-07  4824   0.363E-02    0.107E-01
DAV:  16    -0.980812293915E+03    0.55571E-04   -0.19827E-05  6304   0.129E-01    0.895E-02
DAV:  17    -0.980812274389E+03    0.19525E-04   -0.21079E-05  7072   0.759E-02    0.751E-02
DAV:  18    -0.980812271647E+03    0.27425E-05   -0.11073E-05  6144   0.232E-02
   1 F= -.98081227E+03 E0= -.98081227E+03  d E =-.615337E-11
```

```
  FREE ENERGIE OF THE ION-ELECTRON SYSTEM (eV)
  ---------------------------------------------------
  free  energy   TOTEN  =      -980.81227165 eV

  energy  without entropy=     -980.81227165  energy(sigma->0) =     -980.81227165
 POSITION                                       TOTAL-FORCE (eV/Angst)
 -----------------------------------------------------------------------------------
      3.54613      0.85516     12.94292        -0.058353      0.035336     -0.030809
      3.54613      0.85516      4.31431         0.001938     -0.010618      0.017267
      3.54613      0.85516      7.19051        -0.002858      0.001761      0.005034
      3.54613      0.85516     10.06671        -0.018389      0.009687     -0.003541
      7.94743      0.85516     12.94292         0.001849      0.000755      0.002797
      7.94743      0.85516     15.81912         0.012157      0.002223      0.013209
      7.94743      0.85516      7.19051         0.009014      0.008942     -0.012032
      7.94743      0.85516     10.06671        -0.005148      0.002817     -0.002084
      3.54613     -3.54613      7.19051        -0.007859      0.014781     -0.011916
      3.54613     -3.54613     10.06671        -0.003476      0.017112      0.010008
      3.54613      5.25646      7.19051        -0.002241      0.001463      0.002503
      3.54613      5.25646     10.06671        -0.003279      0.000197      0.001395
      7.94743      5.25646     12.94292        -0.001808      0.003975      0.000760
      7.94743     -3.54613     10.06671         0.002827     -0.002130      0.002877
      7.94743     -3.54613     12.94292         0.017347     -0.016961      0.000628
      7.94743      5.25646     10.06671        -0.004081      0.004691     -0.003228
      0.85516     -5.25646      7.19051        -0.057554      0.035902     -0.030679
      0.85516      3.54613      4.31431        -0.013113      0.004366     -0.003181
      0.85516      3.54613      7.19051         0.002614     -0.003471      0.005363
      0.85516     -5.25646      4.31431         0.007216     -0.015990      0.017072
      5.25646     -5.25646      7.19051         0.014177      0.003616     -0.011826
      5.25646     -5.25646     10.06671         0.017580     -0.002979      0.013148
      5.25646      3.54613      7.19051         0.007486     -0.004903      0.002685
      5.25646      3.54613     10.06671         0.000877     -0.003005     -0.001469
      0.85516     -0.85516      7.19051         0.003687     -0.004254      0.002989
      0.85516     -0.85516     10.06671         0.001769      0.011810      0.010258
      0.85516     -0.85516      1.43810        -0.002514      0.009421     -0.011967
      0.85516     -0.85516      4.31431         0.002124     -0.005249      0.001099
      5.25646     -0.85516      7.19051         0.003864     -0.001756      0.000695
      5.25646     -0.85516     10.06671         0.001708     -0.000787     -0.003305
      5.25646     -0.85516     12.94292         0.023122     -0.022792      0.000714
      5.25646     -0.85516      4.31431         0.008449     -0.007592      0.003417
      3.05581     -5.74678      5.75241        -0.043094     -0.017123     -0.034910
      3.05581     -5.74678      8.62861        -0.068443     -0.041861     -0.081177
      3.05581      3.05581      5.75241         0.000536      0.002251      0.017119
      3.05581      3.05581      8.62861        -0.001426      0.000300      0.001805
      7.45711      3.05581     11.50482         0.006665      0.004570     -0.002453
      7.45711     -5.74678      8.62861         0.012031      0.005963      0.004976
      7.45711     -5.74678     11.50482         0.019451      0.005426      0.007517
      7.45711      3.05581      8.62861         0.013314      0.006459     -0.010043
      3.05581     -1.34549      5.75241        -0.002542     -0.001740      0.002148
      3.05581     -1.34549      8.62861        -0.001435      0.003356      0.000614
      3.05581     -1.34549     11.50482        -0.008274     -0.005033     -0.007459
      3.05581     -1.34549      2.87620        -0.007236     -0.011098      0.004717
      7.45711     -1.34549      5.75241         0.008461      0.007924      0.001328
      7.45711     -1.34549      8.62861         0.006533      0.005999     -0.002018
      7.45711     -1.34549     11.50482         0.005910      0.000234     -0.000479
      7.45711     -1.34549     14.38102         0.008637      0.002863      0.001731
      1.34549     -7.45711      5.75241        -0.084854     -0.060024     -0.099461
      1.34549      1.34549      2.87620        -0.047619     -0.021679     -0.037766
      1.34549      1.34549      5.75241        -0.006937     -0.005141      0.002140
      1.34549      1.34549      8.62861        -0.005109     -0.003296      0.016742
      5.74678      1.34549     11.50482         0.008189      0.001621     -0.010530
      5.74678     -7.45711      8.62861         0.014109      0.000299      0.007409
      5.74678      1.34549      5.75241         0.006451      0.000481      0.005072
      5.74678      1.34549      8.62861         0.001612     -0.000603     -0.001963
      1.34549     -3.05581      5.75241        -0.012249     -0.016208      0.005150
      1.34549     -3.05581      8.62861        -0.013551     -0.010184     -0.008050
      1.34549      5.74678      5.75241        -0.006784     -0.001963      0.001211
      1.34549     -3.05581      2.87620        -0.008127     -0.007062      0.001674
      5.74678     -3.05581      5.75241         0.001075      0.000606     -0.001682
      5.74678     -3.05581      8.62861         0.002929      0.002468      0.000968
      5.74678     -3.05581     11.50482         0.003131     -0.002469      0.001637
      5.74678      5.74678      8.62861         0.000584     -0.005102     -0.000364
      2.18391     -6.60195      7.17957         0.389447      0.019505      0.397924
      2.20065      2.20065      4.31431         0.058938      0.030109     -0.082455
      2.20065      2.20065      7.19051         0.010138      0.007310     -0.014814
      2.20065      2.20065     10.06671         0.059793      0.030053     -0.083467
      6.60195      2.20065     12.94292        -0.024259      0.000790      0.000196
      6.60195     -6.60195     10.06671        -0.027910      0.003577     -0.017128
      6.60195      2.20065      7.19051        -0.024540      0.000956      0.000398
      6.60195      2.20065     10.06671        -0.005421     -0.006652      0.017248
      2.20065     -2.20065      7.19051         0.016032      0.000901      0.000387
      2.20065     -2.20065     10.06671         0.020133     -0.012764      0.007818
      2.20065      6.60195      7.19051         0.016122      0.000808      0.000206
      2.20065     -2.20065      4.31431         0.009913      0.009644     -0.007674
      6.60195     -2.20065      7.19051        -0.006221     -0.006386      0.001716
      6.60195     -2.20065     10.06671        -0.008243      0.000433      0.000056
      6.60195     -2.20065     12.94292        -0.019677      0.016022     -0.001139
      6.60195      6.60195     10.06671        -0.008183      0.000307      0.000008
      4.40130     -0.00000     11.50482        -0.013375      0.021864      0.052951
      4.40130      0.00000      2.87620        -0.032035      0.040346     -0.035630
      4.40130      0.00000      5.75241        -0.008315      0.004380     -0.013675
      4.40130      0.00000      8.62861        -0.000365     -0.003530     -0.001838
      0.00000      0.00000      5.75241        -0.000486      0.003149     -0.001732
      0.00000     -0.00000      8.62861        -0.008080     -0.004502     -0.014035
      0.00000      0.00000      0.00000        -0.051813     -0.060733     -0.005907
      0.00000      0.00000      2.87620         0.006239     -0.002550      0.023330
      4.40130     -4.40130      5.75241         0.005958     -0.002477      0.022974
      4.40130     -4.40130      8.62861        -0.051679     -0.060086     -0.005331
      4.40130      4.40130      5.75241        -0.008223     -0.004454     -0.013943
      4.40130      4.40130      8.62861        -0.000543      0.003183     -0.001737
      0.00000      4.40130      5.75241        -0.000334     -0.003446     -0.001996
      0.00000     -4.40130      2.87620        -0.008292      0.004520     -0.013814
      0.00000     -4.40130      5.75241        -0.032334      0.041100     -0.035538
      0.00000      4.40130      2.87620        -0.013451      0.022018      0.053157
 -----------------------------------------------------------------------------------
    total drift:                               -0.002347      0.008975     -0.010780
```

## Frequencies at the wave vectors that the supercell holds, in THz

(0.000, 0.500, 0.500): 4.07 4.07 5.32 5.32 9.35 9.35 10.13 10.13 12.99 12.99 16.16 16.16 17.67 17.67 20.16 20.16 25.17 25.17

(−0.250, −0.250, 0.250): 4.36 5.68 6.89 7.47 9.33 9.73 9.86 10.22 10.95 12.42 16.22 17.68 18.10 19.22 19.74 21.77 24.07 25.26

(0.000, 0.500, 0.000): 4.85 4.85 6.21 6.21 7.92 7.92 9.84 9.84 13.24 13.24 15.34 15.34 18.27 18.27 20.16 20.16 25.64 25.64

(0.500, 0.500, 0.500): 5.16 5.16 7.90 7.90 9.61 9.61 9.85 9.85 12.88 12.88 17.60 17.60 17.90 17.90 20.05 20.05 24.66 24.66

(0.500, 0.000, 0.500): 5.74 5.74 6.27 6.27 9.94 9.94 10.10 10.10 13.43 13.43 15.92 15.92 19.45 19.45 21.55 21.55 24.04 24.04

(0.500, 0.000, 0.000): 6.06 6.06 7.24 7.24 10.49 10.49 10.81 10.81 12.23 12.23 18.06 18.06 19.45 19.45 21.03 21.03 23.76 23.76

Further known sources of error: the phonons' missing dipole–dipole term.
